# A shear to the peak of the stress for F1-2: Na2Li2TiSiF12

Its self-consistent runs. A gap that is reported also takes in k-points off these meshes
| Program | Functional | Cutoff (eV) | Cell | Å³/atom | k-points | Energy (eV) | Band edges on its mesh (eV) | Pressure (GPa) | Largest force (eV/Å) |
| --- | --- | --- | --- | --- | --- | --- | --- | --- | --- |
| Our DFT code | r2scan+rvv10 | 500 | Na2Li2Ti1Si1F12 | 11.313 | 38 | −16268.44977 | 0.1959 5.5592 | 0.175 | 0.0011 |
| Our DFT code | r2scan+rvv10 | 500 | Na2Li2Ti1Si1F12 | 11.426 | 38 | −16268.44811 | 0.1095 5.4692 | −0.233 | 0.0012 |
| Our DFT code | r2scan+rvv10 | 500 | Na2Li2Ti1Si1F12 | 11.426 | 38 | −16268.44654 | 0.1222 5.4618 | −0.313 | 0.0026 |
| Our DFT code | r2scan+rvv10 | 500 | Na2Li2Ti1Si1F12 | 11.426 | 38 | −16268.44687 | 0.1075 5.4645 | −0.324 | 0.0027 |
| Our DFT code | r2scan+rvv10 | 500 | Na2Li2Ti1Si1F12 | 11.313 | 38 | −16268.44794 | 0.1879 5.5628 | 0.176 | 0.0006 |
| Our DFT code | r2scan+rvv10 | 500 | Na2Li2Ti1Si1F12 | 11.313 | 38 | −16268.44817 | 0.1962 5.5601 | 0.176 | 0.0012 |
| Our DFT code | r2scan+rvv10 | 500 | Na2Li2Ti1Si1F12 | 11.356 | 38 | −16268.45022 | 0.1633 5.5231 | −0.007 | 0.0017 |
| Our DFT code | r2scan+rvv10 | 500 | Na2Li2Ti1Si1F12 | 11.354 | 38 | −16268.45022 | 0.1647 5.5255 | 0.011 | 0.0025 |
| Our DFT code | r2scan+rvv10 | 500 | Na2Li2Ti1Si1F12 | 11.355 | 38 | −16268.45022 | 0.1639 5.5242 | 0.001 | 0.0018 |
| Our DFT code | r2scan+rvv10 | 500 | Na2Li2Ti1Si1F12 | 11.482 | 38 | −16268.42009 | 0.0715 5.4299 | −0.479 | 0.0018 |
| Our DFT code | r2scan+rvv10 | 500 | Na2Li2Ti1Si1F12 | 11.409 | 38 | −16268.42255 | 0.1260 5.4883 | −0.183 | 0.0013 |
| Our DFT code | r2scan+rvv10 | 500 | Na2Li2Ti1Si1F12 | 11.375 | 38 | −16268.42310 | 0.1520 5.5167 | −0.052 | 0.0018 |
| Our DFT code | r2scan+rvv10 | 500 | Na2Li2Ti1Si1F12 | 11.358 | 38 | −16268.42321 | 0.1649 5.5301 | 0.004 | 0.0014 |
| Our DFT code | r2scan+rvv10 | 500 | Na2Li2Ti1Si1F12 | 11.358 | 38 | −16268.42320 | 0.1648 5.5299 | 0.001 | 0.0005 |
| Our DFT code | r2scan+rvv10 | 500 | Na2Li2Ti1Si1F12 | 11.363 | 38 | −16268.33959 | 0.1731 5.5548 | 0.050 | 0.0022 |
| Our DFT code | r2scan+rvv10 | 500 | Na2Li2Ti1Si1F12 | 11.371 | 38 | −16268.33945 | 0.1668 5.5477 | 0.007 | 0.0009 |
| Our DFT code | r2scan+rvv10 | 500 | Na2Li2Ti1Si1F12 | 11.384 | 38 | −16268.20947 | 0.1920 5.5902 | 0.078 | 0.0010 |
| Our DFT code | r2scan+rvv10 | 500 | Na2Li2Ti1Si1F12 | 11.403 | 38 | −16268.20966 | 0.1772 5.5761 | 0.001 | 0.0019 |
| Our DFT code | r2scan+rvv10 | 500 | Na2Li2Ti1Si1F12 | 11.435 | 38 | −16268.05311 | 0.2123 5.5971 | 0.076 | 0.0012 |
| Our DFT code | r2scan+rvv10 | 500 | Na2Li2Ti1Si1F12 | 11.449 | 38 | −16268.05237 | 0.2033 5.5869 | 0.028 | 0.0016 |
| Our DFT code | r2scan+rvv10 | 500 | Na2Li2Ti1Si1F12 | 11.455 | 38 | −16268.05191 | 0.2006 5.5799 | 0.003 | 0.0005 |
| Our DFT code | r2scan+rvv10 | 500 | Na2Li2Ti1Si1F12 | 11.507 | 38 | −16267.96248 | 0.3517 5.5655 | −0.163 | 0.0011 |
| Our DFT code | r2scan+rvv10 | 500 | Na2Li2Ti1Si1F12 | 11.455 | 38 | −16267.97124 | 0.4223 5.6084 | −0.130 | 0.0011 |
| Our DFT code | r2scan+rvv10 | 500 | Na2Li2Ti1Si1F12 | 11.418 | 38 | −16267.97269 | 0.4544 5.6410 | 0.063 | 0.0006 |
| Our DFT code | r2scan+rvv10 | 500 | Na2Li2Ti1Si1F12 | 11.434 | 38 | −16267.97277 | 0.4418 5.6267 | −0.006 | 0.0014 |
| Our DFT code | r2scan+rvv10 | 500 | Na2Li2Ti1Si1F12 | 11.433 | 38 | −16267.97277 | 0.4430 5.6280 | 0.002 | 0.0010 |
| Our DFT code | r2scan+rvv10 | 500 | Na2Li2Ti1Si1F12 | 11.429 | 38 | −16268.13188 | 0.1822 5.5860 | −0.023 | 0.0014 |
| Our DFT code | r2scan+rvv10 | 500 | Na2Li2Ti1Si1F12 | 11.427 | 38 | −16268.13265 | 0.1826 5.5886 | −0.006 | 0.0011 |
| Our DFT code | r2scan+rvv10 | 500 | Na2Li2Ti1Si1F12 | 11.481 | 38 | −16267.99184 | 0.2886 5.5664 | 0.053 | 0.0005 |
| Our DFT code | r2scan+rvv10 | 500 | Na2Li2Ti1Si1F12 | 11.494 | 38 | −16267.99146 | 0.3115 5.5553 | −0.071 | 0.0010 |
| Our DFT code | r2scan+rvv10 | 500 | Na2Li2Ti1Si1F12 | 11.477 | 38 | −16267.99188 | 0.3245 5.5701 | −0.000 | 0.0011 |
| Our DFT code | r2scan+rvv10 | 500 | Na2Li2Ti1Si1F12 | 11.415 | 38 | −16268.17186 | 0.1791 5.5849 | −0.004 | 0.0015 |
| Our DFT code | r2scan+rvv10 | 500 | Na2Li2Ti1Si1F12 | 11.441 | 38 | −16268.09188 | 0.1885 5.5872 | −0.020 | 0.0014 |
| Our DFT code | r2scan+rvv10 | 500 | Na2Li2Ti1Si1F12 | 11.438 | 38 | −16268.09242 | 0.1895 5.5908 | −0.001 | 0.0020 |
